# A swap for F1-1: BaSr2Br3Cl3

Its self-consistent runs, the preliminary ones and those for corrections included. Energies and band edges depend on the cutoff and k-points, and different programs and functionals share no zero. A gap that is reported also takes in k-points off these meshes
| Program | Functional | Cutoff (eV) | Cell | Å³/atom | k-points | Energy (eV) | Band edges on its mesh (eV) | Pressure (GPa) | Largest force (eV/Å) |
| --- | --- | --- | --- | --- | --- | --- | --- | --- | --- |
| Our DFT code | r2scan+rvv10 | 500 | Ba4Sr8Br12Cl12 | 28.379 | 7 | −98868.08678 | 4.1690 9.1906 | −0.066 | 0.0130 |
| Our DFT code | r2scan+rvv10 | 500 | Ba4Sr8Br12Cl12 | 28.323 | 7 | −98868.08774 | 4.1898 9.2088 | 0.009 | 0.0046 |
| Our DFT code | r2scan+rvv10 | 500 | Ba4Sr8Br12Cl12 | 28.323 | 23 | −98868.08802 | 4.1898 9.2089 | 0.009 | 0.0046 |
| Our DFT code | r2scan+rvv10 | 500 | Sr16Ba8Br24Cl24 | 28.323 | 3 | −197736.17164 | 4.1855 9.2017 | 0.008 | 0.0185 |
| Our DFT code | r2scan+rvv10 (spin) | 500 | Sr16Ba8Br24Cl24 | 28.323 | 3 | −197736.17164 | 4.1855 9.2017 | 0.008 | 0.0185 |
| Our DFT code | r2scan+rvv10 | 500 | Sr16Ba8Br24Cl24 | 28.323 | 3 | −197736.16592 | 4.1882 9.2124 | 0.008 | 0.0162 |
| Our DFT code | r2scan+rvv10 (spin) | 500 | Sr16Ba8Br24Cl24 | 28.323 | 3 | −197736.16592 | 4.1882 9.2124 | 0.008 | 0.0162 |
| Our DFT code | r2scan+rvv10 | 500 | Sr16Ba8Br24Cl24 | 28.323 | 3 | −197736.15860 | 4.1866 9.2107 | 0.010 | 0.0243 |
| Our DFT code | r2scan+rvv10 (spin) | 500 | Sr16Ba8Br24Cl24 | 28.323 | 3 | −197736.15860 | 4.1866 9.2107 | 0.010 | 0.0243 |
| Our DFT code | r2scan+rvv10 | 500 | Ba4Sr8Br12Cl12 | 28.323 | 13 | −98868.08798 | 4.1898 9.2089 | 0.009 | 0.0046 |
| Our DFT code | r2scan+rvv10 | 500 | Ba4Sr8Br12Cl12 | 28.323 | 7 | −98868.08774 | 4.1898 9.2089 |  |  |
| Our DFT code | r2scan+rvv10 | 500 | Ba4Sr8Br12Cl12 | 28.323 | 6 | −98868.08673 | 4.1898 9.2089 | 0.009 | 0.0047 |
| Our DFT code | r2scan+rvv10 | 500 | Sr16Ba8Br24Cl24 | 28.323 | 7 | −197736.17414 | 4.1854 9.2017 | 0.008 | 0.0184 |
| Our DFT code | r2scan+rvv10 | 500 | Sr16Ba8Br24Cl24 | 28.323 | 7 | −197736.16840 | 4.1881 9.2124 | 0.008 | 0.0160 |
| Our DFT code | r2scan+rvv10 | 500 | Sr16Ba8Br24Cl24 | 28.323 | 7 | −197736.16107 | 4.1865 9.2107 | 0.010 | 0.0243 |
| Our DFT code | r2scan+rvv10 | 500 | Ba8Sr16Br24Cl24 | 28.323 | 3 | −197736.17338 | 4.1896 9.2089 | 0.009 | 0.0087 |
